# More states and competing phases in DFT: Cs2KZn6H12Au3N6O30

DFT here is VASP in r²SCAN+rVV10.

S2, as DFT relaxed it:
P1; a 8.513, b 8.840, c 11.398, α 93.5, β 99.8, γ 114.0
Cs 0.158 0.150 0.479
Cs 0.513 0.908 0.584
K 0.789 0.466 0.411
Zn 0.533 0.655 0.195
Zn 0.605 0.818 0.954
Zn 0.225 0.709 0.055
Zn 0.763 0.536 0.045
Zn 0.318 0.472 0.910
Zn 0.770 0.208 0.888
H 0.614 0.327 0.720
H 0.206 0.170 0.821
H 0.906 0.089 0.202
H 0.351 0.973 0.200
H 0.814 0.957 0.829
H 0.970 0.697 0.896
H 0.823 0.666 0.250
H 0.483 0.247 0.810
H 0.605 0.571 0.846
H 0.273 0.732 0.829
H 0.774 0.277 0.109
H 0.559 0.925 0.135
Au 0.987 0.899 0.071
Au 0.340 0.108 0.007
Au 0.155 0.311 0.129
N 0.661 0.584 0.626
N 0.386 0.543 0.390
N 0.014 0.335 0.730
N 0.073 0.880 0.731
N 0.725 0.109 0.356
N 0.138 0.783 0.309
O 0.017 0.094 0.187
O 0.316 0.248 0.874
O 0.720 0.977 0.855
O 0.373 0.951 0.120
O 0.715 0.579 0.200
O 0.981 0.685 0.982
O 0.015 0.734 0.759
O 0.884 0.254 0.650
O 0.274 0.916 0.331
O 0.762 0.993 0.389
O 0.675 0.447 0.619
O 0.431 0.430 0.363
O 0.806 0.198 0.283
O 0.027 0.759 0.374
O 0.717 0.684 0.555
O 0.289 0.532 0.461
O 0.166 0.405 0.711
O 0.004 0.977 0.756
O 0.001 0.350 0.841
O 0.443 0.678 0.342
O 0.613 0.141 0.395
O 0.201 0.930 0.682
O 0.588 0.618 0.704
O 0.107 0.672 0.223
O 0.335 0.713 0.902
O 0.766 0.321 0.033
O 0.592 0.583 0.930
O 0.582 0.243 0.777
O 0.630 0.862 0.124
O 0.304 0.530 0.079
Cs has 10 or 11 O at 3.03–3.62 Å; K has 7 O at 2.62–2.88 Å; Zn has 4 or 5 O at 1.89–2.32 Å; H has 1 O at 0.97–1.00 Å; Au has 2 O at 2.00–2.07 Å; N has 3 O at 1.22–1.30 Å.

The relaxation of S2 on the coarser k-mesh, printed by the script:
step   energy/eV  volume/Å³  force/(eV/Å)  pressure/GPa  cycles
   1  -584.79732    783.963        0.3019         0.235       9
   2  -584.81377    768.377        0.3032         0.703      11
   3  -584.84368    766.852        0.2438        -0.043      12
   4  -584.85399     769.81         0.115        -0.304      12
   5   -584.8499    770.748        0.1574        -0.259      12
   6  -584.86391    768.008        0.1413         0.043      10
   7  -584.86561    767.175         0.197        -0.049      12
   8   -584.8673    767.384         0.156        -0.187      12
   9  -584.86849    767.503        0.1522        -0.143      13
  10  -584.87148    767.053        0.0593        -0.067      13
  11  -584.87194    766.168        0.0681        -0.094      13
  12  -584.87399    766.069        0.1101         -0.19      10
  13  -584.87347    763.951        0.1312        -0.075      12
  14  -584.87483    763.802        0.0286        -0.098      10

VASP's OSZICAR for S2, on the final 3×3×2 k-mesh:
       N       E                     dE             d eps       ncg     rms          rms(c)
DAV:   1    -0.585056032009E+03   -0.58506E+03   -0.10291E+01  8025   0.328E+01    0.582E+00
DAV:   2    -0.584870256580E+03    0.18578E+00   -0.16817E+00  7980   0.263E+01    0.446E+00
DAV:   3    -0.584881336478E+03   -0.11080E-01   -0.19207E-01  9630   0.365E+00    0.251E+00
DAV:   4    -0.584880335222E+03    0.10013E-02   -0.25883E-02  9690   0.187E+00    0.210E-01
DAV:   5    -0.584880609880E+03   -0.27466E-03   -0.74492E-03  8820   0.919E-01    0.126E-01
DAV:   6    -0.584880647797E+03   -0.37917E-04   -0.12988E-03  9375   0.397E-01    0.557E-02
DAV:   7    -0.584880610577E+03    0.37220E-04   -0.20047E-04  7500   0.212E-01    0.345E-02
DAV:   8    -0.584880587594E+03    0.22983E-04   -0.22942E-05  4410   0.126E-01    0.895E-03
DAV:   9    -0.584880581428E+03    0.61654E-05   -0.22906E-05  4350   0.595E-02
   1 F= -.58488058E+03 E0= -.58488058E+03  d E =-.172673E-78

S3, as DFT relaxed it:
P1; a 8.232, b 8.634, c 11.606, α 99.2, β 94.6, γ 112.5
Cs 0.840 0.415 0.369
Cs 0.489 0.855 0.574
K 0.208 0.142 0.536
Zn 0.486 0.614 0.178
Zn 0.598 0.830 0.955
Zn 0.259 0.770 0.074
Zn 0.758 0.547 0.028
Zn 0.297 0.488 0.891
Zn 0.731 0.196 0.852
H 0.566 0.272 0.680
H 0.167 0.167 0.799
H 0.907 0.120 0.215
H 0.326 0.069 0.190
H 0.791 0.939 0.807
H 0.988 0.700 0.910
H 0.808 0.704 0.229
H 0.443 0.229 0.783
H 0.605 0.566 0.836
H 0.282 0.764 0.831
H 0.739 0.263 0.064
H 0.600 0.938 0.174
Au 0.945 0.925 0.056
Au 0.304 0.143 0.987
Au 0.081 0.330 0.097
N 0.598 0.504 0.592
N 0.354 0.469 0.359
N 0.993 0.339 0.710
N 0.033 0.851 0.733
N 0.826 0.010 0.390
N 0.186 0.836 0.331
O 0.881 0.122 0.130
O 0.280 0.252 0.845
O 0.695 0.962 0.841
O 0.348 0.025 0.114
O 0.714 0.596 0.189
O 0.992 0.709 0.995
O 0.934 0.718 0.764
O 0.869 0.248 0.632
O 0.315 0.976 0.344
O 0.842 0.936 0.469
O 0.589 0.352 0.563
O 0.397 0.363 0.299
O 0.964 0.089 0.345
O 0.115 0.788 0.417
O 0.673 0.610 0.534
O 0.275 0.441 0.445
O 0.148 0.417 0.692
O 0.980 0.970 0.727
O 0.969 0.356 0.820
O 0.392 0.617 0.332
O 0.680 0.011 0.352
O 0.184 0.869 0.711
O 0.527 0.541 0.678
O 0.125 0.738 0.229
O 0.328 0.731 0.898
O 0.700 0.305 0.999
O 0.584 0.586 0.918
O 0.538 0.207 0.744
O 0.543 0.831 0.117
O 0.272 0.533 0.061
Cs has 11 or 12 O at 3.04–3.61 Å; K has 8 O at 2.73–3.20 Å; Zn has 4 or 6 O at 1.90–2.19 Å; H has 1 O at 0.97–1.00 Å; Au has 2 O at 1.99–2.07 Å; N has 3 O at 1.22–1.30 Å.

The relaxation of S3 on the coarser k-mesh, printed by the script:
step   energy/eV  volume/Å³  force/(eV/Å)  pressure/GPa  cycles
   1   -584.9097    767.261        0.3174         0.198       9
   2  -584.93684    752.012        0.3195         0.699      11
   3  -584.97407    749.794        0.2689        -0.175      12
   4  -584.96838    748.867        0.2285        -0.328      12
   5  -584.98698    749.607        0.1138        -0.118      13
   6  -584.98755    747.755        0.1532        -0.048      12
   7  -584.98668    747.755        0.1542        -0.063       9
   8  -584.96212    732.893        0.1764         0.446      11
   9  -584.95713    749.288        0.5839        -0.447      12
  10  -584.99463    748.935        0.1242        -0.068      10
  11   -584.9953    749.729        0.0927        -0.176      12
  12  -584.99976    749.093        0.0412        -0.169      12
  13  -585.00026    747.003        0.0478        -0.142      12
  14  -585.00132     746.27        0.0888        -0.119      10
  15  -585.00197    746.512        0.0588         -0.17      10
  16   -585.0029     746.12        0.0643        -0.167      13
  17   -585.0032    745.036        0.1725        -0.123      12
  18  -585.00461    745.363        0.0734        -0.095      13
  19  -585.00531        746         0.312        -0.208      12
  20  -585.00878    747.098        0.1133         -0.21      12
  21  -585.00463    747.222        0.6288        -0.435      12
  22  -585.00859    745.373        0.5863        -0.054      11
  23  -585.01672     743.45        0.1803        -0.084      11
  24  -584.99415    741.405        0.7932        -0.258      10
  25  -585.01541    743.702        0.2539        -0.107      13
  26  -585.01893    744.638         0.285        -0.151      13
  27  -585.02163    743.745        0.1251        -0.161      13
  28  -585.02282    743.103        0.0799        -0.145      13
  29  -585.02286    742.642        0.0999        -0.153      10
  30  -585.02364    741.602        0.0764        -0.092      12
  31  -585.02385    742.741        0.1026        -0.099      10
  32  -585.02436    743.546        0.0493        -0.164      13
  33  -585.02392    742.774        0.1088        -0.122      12
  34  -585.02448    742.755        0.0435        -0.117      13
  35  -585.02449    742.823        0.0669         -0.11      11
  36  -585.02459    743.197        0.0328        -0.087      13

VASP's OSZICAR for S3, on the final 3×3×2 k-mesh:
       N       E                     dE             d eps       ncg     rms          rms(c)
DAV:   1    -0.585148846766E+03   -0.58515E+03   -0.93000E+00  7890   0.308E+01    0.663E+00
DAV:   2    -0.585016676507E+03    0.13217E+00   -0.13198E+00  8145   0.238E+01    0.412E+00
DAV:   3    -0.585027018806E+03   -0.10342E-01   -0.19806E-01  9450   0.482E+00    0.173E+00
DAV:   4    -0.585025293801E+03    0.17250E-02   -0.31513E-02  9210   0.350E+00    0.207E-01
DAV:   5    -0.585025528054E+03   -0.23425E-03   -0.57703E-03  9060   0.105E+00    0.135E-01
DAV:   6    -0.585025658346E+03   -0.13029E-03   -0.12358E-03  9690   0.233E-01    0.652E-02
DAV:   7    -0.585025692953E+03   -0.34607E-04   -0.13515E-04  7335   0.220E-01    0.328E-02
DAV:   8    -0.585025699757E+03   -0.68037E-05   -0.23770E-05  4410   0.700E-02
   1 F= -.58502570E+03 E0= -.58502570E+03  d E =-.951713E-32

S4, as DFT relaxed it:
P1; a 8.239, b 8.622, c 11.597, α 99.1, β 94.8, γ 112.5
Cs 0.840 0.415 0.369
Cs 0.489 0.856 0.573
K 0.211 0.143 0.536
Zn 0.488 0.614 0.178
Zn 0.598 0.831 0.955
Zn 0.260 0.770 0.074
Zn 0.759 0.547 0.028
Zn 0.297 0.489 0.891
Zn 0.732 0.197 0.852
H 0.567 0.274 0.679
H 0.168 0.167 0.799
H 0.908 0.118 0.214
H 0.327 0.070 0.190
H 0.791 0.940 0.808
H 0.988 0.700 0.909
H 0.809 0.704 0.229
H 0.444 0.231 0.783
H 0.605 0.567 0.836
H 0.283 0.765 0.831
H 0.741 0.264 0.064
H 0.601 0.938 0.174
Au 0.946 0.925 0.055
Au 0.305 0.144 0.987
Au 0.082 0.330 0.097
N 0.598 0.505 0.591
N 0.354 0.469 0.359
N 0.994 0.343 0.710
N 0.035 0.851 0.732
N 0.829 0.011 0.391
N 0.186 0.836 0.330
O 0.882 0.122 0.130
O 0.281 0.252 0.844
O 0.695 0.963 0.840
O 0.348 0.026 0.114
O 0.715 0.596 0.189
O 0.993 0.710 0.995
O 0.938 0.716 0.761
O 0.869 0.255 0.632
O 0.316 0.975 0.344
O 0.847 0.943 0.475
O 0.588 0.353 0.562
O 0.397 0.363 0.299
O 0.965 0.085 0.344
O 0.113 0.789 0.416
O 0.674 0.612 0.532
O 0.274 0.441 0.444
O 0.149 0.419 0.692
O 0.980 0.969 0.730
O 0.970 0.356 0.820
O 0.393 0.617 0.331
O 0.682 0.010 0.353
O 0.185 0.873 0.707
O 0.529 0.543 0.677
O 0.125 0.738 0.228
O 0.329 0.733 0.898
O 0.701 0.306 0.999
O 0.585 0.586 0.918
O 0.540 0.209 0.744
O 0.543 0.832 0.117
O 0.273 0.534 0.061
Cs has 11 or 12 O at 3.04–3.61 Å; K has 9 O at 2.73–3.25 Å; Zn has 4 or 6 O at 1.90–2.18 Å; H has 1 O at 0.97–1.00 Å; Au has 2 O at 1.99–2.07 Å; N has 3 O at 1.22–1.30 Å.

The relaxation of S4 on the coarser k-mesh, printed by the script:
step   energy/eV  volume/Å³  force/(eV/Å)  pressure/GPa  cycles
   1  -584.89808    767.478        0.3229         0.223       8
   2  -584.92222    752.223         0.329         0.687      11
   3  -584.96748    749.555        0.2374        -0.065      12
   4  -584.94993    750.084         0.348        -0.446      13
   5  -584.97346    749.539        0.1831        -0.154      12
   6  -584.97206    748.365        0.1662        -0.152      13
   7  -584.98335    747.947        0.1502        -0.134      12
   8  -584.98458    746.568        0.1445        -0.116      13
   9  -584.98932    746.337        0.2045         -0.18      13
  10  -584.98929    746.067        0.2217        -0.155      12
  11  -584.99423    745.751        0.0805        -0.142      13
  12  -584.98934     743.31        0.6647        -0.305      10
  13   -584.9977    742.752        0.1871        -0.133      12
  14  -584.99319    740.234        0.9083        -0.286      10
  15  -585.00193      743.6        0.1812         -0.07      12
  16   -584.9994     742.96        0.9119        -0.205      11
  17    -585.003    742.254        0.4004        -0.197      11
  18  -585.01005     742.18         0.415        -0.211      12
  19  -585.00996    741.067        0.4802         -0.14      13
  20  -585.01331    742.115        0.1489        -0.067      12
  21  -585.01485    742.426        0.2237        -0.218      12
  22  -585.01444    741.159        0.4332        -0.227      11
  23  -585.01441    740.387        0.2719          0.06      12
  24  -585.01771     741.47        0.1492        -0.101      12
  25  -585.01969     741.65         0.283        -0.162      12
  26  -585.02013    742.427        0.1483        -0.086      12
  27  -585.02162    742.115        0.1153         -0.12      13
  28  -585.02095    742.368        0.1768        -0.105      10
  29  -585.02248    740.894        0.1045        -0.076      12
  30  -585.02277    741.625        0.0755        -0.061      12
  31   -585.0238    742.233        0.0323        -0.105      13

VASP's OSZICAR for S4, on the final 3×3×2 k-mesh:
       N       E                     dE             d eps       ncg     rms          rms(c)
DAV:   1    -0.585113635952E+03   -0.58511E+03   -0.89193E+00  7620   0.264E+01    0.757E+00
DAV:   2    -0.585019750841E+03    0.93885E-01   -0.11185E+00  8700   0.196E+01    0.445E+00
DAV:   3    -0.585026657419E+03   -0.69066E-02   -0.17855E-01  9510   0.358E+00    0.141E+00
DAV:   4    -0.585024400995E+03    0.22564E-02   -0.27881E-02  9600   0.211E+00    0.232E-01
DAV:   5    -0.585024535250E+03   -0.13425E-03   -0.46313E-03  9180   0.660E-01    0.968E-02
DAV:   6    -0.585024573398E+03   -0.38147E-04   -0.78845E-04  9930   0.303E-01    0.538E-02
DAV:   7    -0.585024592815E+03   -0.19417E-04   -0.13790E-04  7320   0.153E-01    0.195E-02
DAV:   8    -0.585024599110E+03   -0.62950E-05   -0.42862E-05  4950   0.911E-02
   1 F= -.58502460E+03 E0= -.58502460E+03  d E =-.150097E-24

S5, as DFT relaxed it:
P1; a 8.270, b 8.539, c 11.653, α 98.3, β 96.1, γ 110.4
Cs 0.847 0.435 0.383
Cs 0.488 0.870 0.569
K 0.200 0.166 0.525
Zn 0.510 0.646 0.193
Zn 0.585 0.825 0.956
Zn 0.223 0.743 0.066
Zn 0.747 0.525 0.025
Zn 0.305 0.484 0.903
Zn 0.735 0.180 0.848
H 0.560 0.274 0.685
H 0.184 0.172 0.806
H 0.912 0.131 0.214
H 0.316 0.026 0.195
H 0.769 0.899 0.809
H 0.966 0.698 0.907
H 0.810 0.683 0.224
H 0.449 0.229 0.792
H 0.593 0.561 0.835
H 0.266 0.752 0.834
H 0.756 0.249 0.060
H 0.540 0.940 0.148
Au 0.942 0.925 0.057
Au 0.307 0.125 0.996
Au 0.103 0.342 0.105
N 0.593 0.511 0.599
N 0.353 0.490 0.364
N 0.995 0.331 0.716
N 0.034 0.867 0.729
N 0.782 0.995 0.365
N 0.165 0.845 0.333
O 0.902 0.138 0.129
O 0.290 0.248 0.860
O 0.682 0.942 0.835
O 0.345 0.991 0.119
O 0.712 0.583 0.183
O 0.972 0.698 0.992
O 0.917 0.771 0.775
O 0.876 0.245 0.634
O 0.276 0.991 0.336
O 0.764 0.847 0.375
O 0.587 0.359 0.571
O 0.406 0.384 0.314
O 0.931 0.097 0.351
O 0.117 0.803 0.425
O 0.669 0.619 0.543
O 0.266 0.464 0.445
O 0.148 0.409 0.702
O 0.015 0.998 0.701
O 0.965 0.344 0.823
O 0.387 0.635 0.332
O 0.658 0.046 0.368
O 0.167 0.836 0.713
O 0.520 0.548 0.682
O 0.101 0.740 0.236
O 0.317 0.723 0.903
O 0.706 0.287 0.996
O 0.580 0.580 0.917
O 0.538 0.205 0.748
O 0.586 0.852 0.123
O 0.290 0.544 0.073
Cs has 10 or 12 O at 3.02–3.57 Å; K has 7 O at 2.69–2.99 Å; Zn has 4 or 5 O at 1.90–2.31 Å; H has 1 O at 0.97–1.00 Å; Au has 2 O at 1.99–2.08 Å; N has 3 O at 1.23–1.30 Å.

The relaxation of S5 on the coarser k-mesh, printed by the script:
step   energy/eV  volume/Å³  force/(eV/Å)  pressure/GPa  cycles
   1  -584.85766    771.299         0.326         0.193       9
   2  -584.87744     755.97        0.3334         0.686      11
   3  -584.91999    753.733        0.1387        -0.096      11
   4  -584.89886    754.035        0.4435        -0.395      12
   5  -584.91696    756.178        0.3325        -0.288      11
   6  -584.91575    755.009        0.2113         -0.26      11
   7  -584.92394    753.957        0.5269        -0.136      12
   8  -584.92825    753.553        0.2966        -0.137      11
   9  -584.93449    753.308        0.1541        -0.131      12
  10  -584.93849    753.706        0.1895        -0.168      12
  11  -584.93939    753.091        0.0927        -0.156      11
  12  -584.94142    752.296        0.0836        -0.154      12
  13  -584.94181    751.996        0.0807        -0.161      12
  14  -584.94259    752.093        0.0504        -0.127      12
  15  -584.94313    752.182        0.0551        -0.135      13
  16  -584.94361    752.079        0.0378        -0.157      13

VASP's OSZICAR for S5, on the final 3×3×2 k-mesh:
       N       E                     dE             d eps       ncg     rms          rms(c)
DAV:   1    -0.585043556713E+03   -0.58504E+03   -0.90065E+00  7905   0.285E+01    0.782E+00
DAV:   2    -0.584940056364E+03    0.10350E+00   -0.11789E+00  8475   0.210E+01    0.452E+00
DAV:   3    -0.584947936822E+03   -0.78805E-02   -0.19450E-01  9495   0.442E+00    0.130E+00
DAV:   4    -0.584945590446E+03    0.23464E-02   -0.34770E-02  9240   0.311E+00    0.263E-01
DAV:   5    -0.584945767569E+03   -0.17712E-03   -0.54998E-03  9285   0.796E-01    0.100E-01
DAV:   6    -0.584945829490E+03   -0.61921E-04   -0.94774E-04  9600   0.276E-01    0.531E-02
DAV:   7    -0.584945858282E+03   -0.28792E-04   -0.13703E-04  6930   0.197E-01    0.220E-02
DAV:   8    -0.584945871430E+03   -0.13148E-04   -0.48221E-05  5040   0.102E-01
   1 F= -.58494587E+03 E0= -.58494587E+03  d E =-.154302E-24

S6, as DFT relaxed it:
P1; a 8.226, b 8.639, c 11.603, α 99.3, β 94.6, γ 112.4
Cs 0.845 0.424 0.373
Cs 0.494 0.863 0.576
K 0.211 0.149 0.539
Zn 0.490 0.621 0.181
Zn 0.601 0.837 0.958
Zn 0.262 0.776 0.076
Zn 0.762 0.553 0.031
Zn 0.300 0.494 0.894
Zn 0.734 0.201 0.854
H 0.569 0.279 0.682
H 0.171 0.173 0.801
H 0.912 0.128 0.218
H 0.329 0.075 0.193
H 0.795 0.946 0.810
H 0.991 0.707 0.912
H 0.812 0.710 0.232
H 0.446 0.236 0.786
H 0.608 0.573 0.839
H 0.285 0.770 0.833
H 0.742 0.270 0.067
H 0.602 0.945 0.177
Au 0.948 0.932 0.059
Au 0.307 0.150 0.990
Au 0.084 0.337 0.099
N 0.602 0.510 0.595
N 0.358 0.476 0.362
N 0.996 0.344 0.713
N 0.037 0.858 0.736
N 0.829 0.017 0.391
N 0.191 0.843 0.334
O 0.885 0.129 0.133
O 0.283 0.258 0.848
O 0.698 0.968 0.843
O 0.350 0.031 0.116
O 0.717 0.603 0.192
O 0.995 0.716 0.998
O 0.937 0.726 0.767
O 0.873 0.252 0.634
O 0.318 0.985 0.347
O 0.843 0.938 0.468
O 0.593 0.358 0.566
O 0.402 0.371 0.302
O 0.968 0.099 0.348
O 0.121 0.795 0.420
O 0.679 0.618 0.538
O 0.280 0.448 0.448
O 0.151 0.423 0.695
O 0.984 0.977 0.729
O 0.971 0.362 0.823
O 0.396 0.624 0.334
O 0.684 0.021 0.354
O 0.188 0.876 0.713
O 0.530 0.547 0.681
O 0.128 0.746 0.232
O 0.331 0.737 0.901
O 0.703 0.312 0.002
O 0.588 0.592 0.921
O 0.542 0.214 0.747
O 0.546 0.837 0.120
O 0.275 0.540 0.064
Cs has 11 or 12 O at 3.04–3.61 Å; K has 8 O at 2.72–3.18 Å; Zn has 4 or 6 O at 1.90–2.19 Å; H has 1 O at 0.97–1.00 Å; Au has 2 O at 1.99–2.07 Å; N has 3 O at 1.22–1.30 Å.

The relaxation of S6 on the coarser k-mesh, printed by the script:
step   energy/eV  volume/Å³  force/(eV/Å)  pressure/GPa  cycles
   1  -584.93906    761.158        0.3188         0.199       9
   2  -584.96319    746.031         0.326         0.701      12
   3  -585.00023    744.613        0.3178        -0.189      12
   4  -584.97879    743.766        0.3495        -0.436      11
   5  -585.01181    745.495        0.1598        -0.138      13
   6  -585.01215    744.183        0.1628        -0.087      10
   7  -585.01988    743.826        0.0848        -0.127      12
   8  -585.01866    743.185        0.0903        -0.195      11
   9  -585.02263     742.52        0.0752        -0.056      12
  10  -585.02083    743.958        0.1977        -0.185      12
  11  -585.02307    743.928        0.0713        -0.133      12
  12  -585.02328    744.226        0.0967        -0.177      13
  13  -585.02389     743.07          0.04        -0.167      10

VASP's OSZICAR for S6, on the final 3×3×2 k-mesh:
       N       E                     dE             d eps       ncg     rms          rms(c)
DAV:   1    -0.585116773503E+03   -0.58512E+03   -0.89595E+00  7770   0.264E+01    0.738E+00
DAV:   2    -0.585019933968E+03    0.96840E-01   -0.11166E+00  8580   0.196E+01    0.438E+00
DAV:   3    -0.585026886037E+03   -0.69521E-02   -0.17474E-01  9570   0.349E+00    0.143E+00
DAV:   4    -0.585024847097E+03    0.20389E-02   -0.28280E-02  9615   0.190E+00    0.244E-01
DAV:   5    -0.585024992096E+03   -0.14500E-03   -0.43110E-03  9420   0.647E-01    0.116E-01
DAV:   6    -0.585025064744E+03   -0.72648E-04   -0.75985E-04  9780   0.291E-01    0.603E-02
DAV:   7    -0.585025103831E+03   -0.39087E-04   -0.12524E-04  7230   0.173E-01    0.195E-02
DAV:   8    -0.585025112168E+03   -0.83365E-05   -0.43046E-05  4785   0.823E-02
   1 F= -.58502511E+03 E0= -.58502511E+03  d E =-.126878E-13

S7, as DFT relaxed it:
P1; a 8.236, b 8.632, c 11.604, α 99.2, β 94.7, γ 112.5
Cs 0.851 0.427 0.378
Cs 0.501 0.868 0.581
K 0.220 0.153 0.544
Zn 0.497 0.625 0.186
Zn 0.609 0.841 0.963
Zn 0.270 0.781 0.081
Zn 0.769 0.558 0.036
Zn 0.308 0.499 0.898
Zn 0.742 0.207 0.860
H 0.577 0.284 0.688
H 0.178 0.177 0.806
H 0.919 0.131 0.223
H 0.337 0.080 0.198
H 0.802 0.951 0.815
H 0.998 0.711 0.917
H 0.819 0.715 0.237
H 0.454 0.240 0.791
H 0.616 0.577 0.844
H 0.293 0.775 0.838
H 0.750 0.275 0.072
H 0.611 0.949 0.182
Au 0.956 0.936 0.064
Au 0.315 0.154 0.995
Au 0.092 0.341 0.104
N 0.609 0.516 0.600
N 0.365 0.480 0.367
N 0.004 0.350 0.718
N 0.044 0.861 0.741
N 0.838 0.022 0.398
N 0.198 0.847 0.338
O 0.892 0.133 0.138
O 0.291 0.262 0.852
O 0.706 0.974 0.848
O 0.359 0.036 0.121
O 0.725 0.608 0.197
O 0.003 0.721 0.003
O 0.947 0.727 0.770
O 0.879 0.260 0.639
O 0.325 0.988 0.351
O 0.855 0.948 0.478
O 0.600 0.364 0.572
O 0.409 0.375 0.307
O 0.975 0.101 0.353
O 0.126 0.800 0.424
O 0.685 0.623 0.541
O 0.286 0.453 0.452
O 0.158 0.427 0.700
O 0.990 0.980 0.736
O 0.980 0.367 0.828
O 0.403 0.628 0.339
O 0.692 0.022 0.360
O 0.195 0.882 0.717
O 0.539 0.554 0.686
O 0.136 0.748 0.236
O 0.339 0.742 0.906
O 0.711 0.317 0.007
O 0.595 0.597 0.926
O 0.549 0.218 0.752
O 0.554 0.842 0.124
O 0.283 0.544 0.069
Cs has 11 or 12 O at 3.04–3.61 Å; K has 8 O at 2.73–3.23 Å; Zn has 4 or 6 O at 1.90–2.19 Å; H has 1 O at 0.97–1.00 Å; Au has 2 O at 1.99–2.07 Å; N has 3 O at 1.22–1.30 Å.

The relaxation of S7 on the coarser k-mesh, printed by the script:
step   energy/eV  volume/Å³  force/(eV/Å)  pressure/GPa  cycles
   1  -584.89083    767.072         0.308         0.212       9
   2  -584.91556    751.824        0.3118         0.713      12
   3  -584.95543    750.457        0.2617        -0.128      12
   4  -584.93264    748.866        0.1748        -0.346      11
   5  -584.96312    750.413         0.164        -0.125      13
   6  -584.95266    749.287         0.169        -0.141      11
   7  -584.96981    749.272        0.3044        -0.037      11
   8  -584.96964    749.903        0.0931        -0.184      12
   9  -584.97139    748.509         0.085        -0.154      13
  10  -584.97123    748.107        0.3119        -0.184      13
  11  -584.97334    747.926        0.0985        -0.113      13
  12  -584.97121    747.619        0.1097        -0.149      12
  13   -584.9746    747.091         0.062        -0.116      13
  14  -584.97441    747.009        0.1284        -0.138      13
  15  -584.97596    747.541        0.0428        -0.146      11
  16  -584.97657    746.983        0.0977        -0.186      13
  17  -584.97758    745.671        0.0929        -0.162      13
  18  -584.97924    743.387        0.1229        -0.123      11
  19  -584.98036    740.838        0.4784         -0.15      12
  20  -584.98224    740.526        0.2012          0.07      13
  21  -584.97887    741.777         0.806        -0.272      13
  22  -584.94688    748.567        0.8356         0.019      13
  23  -584.96099    748.373        1.1758        -0.349      13
  24  -584.98425    745.502        0.5819         -0.35      11
  25  -584.99322      743.6         0.462        -0.229      10
  26  -584.99432    744.822        0.4199        -0.167      12
  27  -584.99005    743.158         0.776        -0.174      12
  28  -584.99881    742.441        0.3777        -0.193      11
  29  -584.98834    741.214        0.9581        -0.335      10
  30  -584.97895    743.512        0.8057         0.291      13
  31  -585.00463    743.126        0.4118        -0.217      13
  32  -584.99731    743.925        0.6252        -0.036      12
  33  -585.00961    742.004        0.3123        -0.113      11
  34  -585.00024    742.146        0.5491        -0.095      12
  35  -585.01581      743.1        0.2498        -0.157      12
  36  -585.01603    742.903        0.2586        -0.137      12
  37  -585.01914    742.795        0.1518        -0.149      13
  38  -585.01944    742.127        0.1894        -0.149      13
  39  -585.02053    741.623         0.118        -0.115      13
  40  -585.02132    741.392        0.0964        -0.093      12
  41  -585.02231    741.764        0.0913        -0.056      12
  42  -585.02371    741.764        0.0951        -0.065       9
  43  -584.99451    727.022        0.1009         0.458      12
  44  -585.02379    743.029        0.0864        -0.154      12
  45  -585.02485    744.504        0.0482        -0.199      13
  46  -585.02496    743.514        0.0651        -0.128      12
  47  -585.02562    742.962         0.019        -0.124      13

VASP's OSZICAR for S7, on the final 3×3×2 k-mesh:
       N       E                     dE             d eps       ncg     rms          rms(c)
DAV:   1    -0.585193084993E+03   -0.58519E+03   -0.10029E+01  8145   0.272E+01    0.598E+00
DAV:   2    -0.585017444108E+03    0.17564E+00   -0.13930E+00  8175   0.225E+01    0.498E+00
DAV:   3    -0.585025730617E+03   -0.82865E-02   -0.18410E-01  9660   0.398E+00    0.276E+00
DAV:   4    -0.585025537257E+03    0.19336E-03   -0.26417E-02  9675   0.142E+00    0.255E-01
DAV:   5    -0.585025611935E+03   -0.74678E-04   -0.45137E-03  9105   0.632E-01    0.101E-01
DAV:   6    -0.585025654166E+03   -0.42231E-04   -0.74320E-04  9450   0.337E-01    0.526E-02
DAV:   7    -0.585025639304E+03    0.14862E-04   -0.13749E-04  7050   0.220E-01
   1 F= -.58502564E+03 E0= -.58502564E+03  d E =-.161166E-14

S10, as DFT relaxed it:
P1; a 8.444, b 8.505, c 11.686, α 96.1, β 96.5, γ 111.6
Cs 0.869 0.832 0.467
Cs 0.136 0.524 0.417
K 0.564 0.217 0.617
Zn 0.320 0.453 0.794
Zn 0.153 0.387 0.034
Zn 0.252 0.760 0.925
Zn 0.462 0.235 0.963
Zn 0.497 0.666 0.077
Zn 0.798 0.261 0.159
H 0.711 0.438 0.313
H 0.815 0.805 0.174
H 0.860 0.085 0.797
H 0.970 0.664 0.794
H 0.062 0.205 0.185
H 0.305 0.013 0.084
H 0.304 0.163 0.769
H 0.763 0.551 0.207
H 0.419 0.382 0.151
H 0.224 0.698 0.152
H 0.740 0.202 0.950
H 0.042 0.447 0.852
Au 0.068 0.032 0.942
Au 0.861 0.669 0.993
Au 0.644 0.860 0.885
N 0.462 0.375 0.393
N 0.494 0.611 0.625
N 0.628 0.979 0.250
N 0.143 0.951 0.247
N 0.951 0.216 0.630
N 0.205 0.840 0.670
O 0.854 0.070 0.880
O 0.737 0.693 0.132
O 0.036 0.300 0.159
O 0.001 0.635 0.870
O 0.400 0.267 0.805
O 0.295 0.004 0.998
O 0.285 0.048 0.227
O 0.569 0.865 0.308
O 0.060 0.720 0.655
O 0.092 0.200 0.627
O 0.614 0.382 0.421
O 0.601 0.564 0.676
O 0.824 0.092 0.653
O 0.263 0.909 0.587
O 0.350 0.302 0.450
O 0.523 0.696 0.545
O 0.593 0.952 0.140
O 0.019 0.000 0.246
O 0.730 0.129 0.298
O 0.344 0.571 0.655
O 0.931 0.349 0.611
O 0.121 0.804 0.269
O 0.429 0.444 0.309
O 0.293 0.895 0.771
O 0.253 0.650 0.082
O 0.697 0.264 0.005
O 0.403 0.397 0.069
O 0.788 0.466 0.252
O 0.112 0.380 0.867
O 0.433 0.668 0.908
Cs has 10 O at 3.00–3.59 Å; K has 7 O at 2.78–2.90 Å; Zn has 4 or 5 O at 1.90–2.27 Å; H has 1 O at 0.97–1.00 Å; Au has 2 O at 1.99–2.06 Å; N has 3 O at 1.22–1.29 Å.

The relaxation of S10 on the coarser k-mesh, printed by the script:
step   energy/eV  volume/Å³  force/(eV/Å)  pressure/GPa  cycles
   1  -584.80591     781.85        0.3254         0.227      11
   2  -584.82604    766.311        0.3172         0.604      12
   3  -584.85938    761.707        0.1524        -0.006      10
   4  -584.85069    769.376         0.172        -0.526      12
   5  -584.86816    767.274        0.0959         -0.17      10
   6   -584.8665    766.931        0.0975        -0.089      12
   7  -584.87606    765.629        0.0613        -0.105      12
   8   -584.8755    764.592        0.0668        -0.092      12
   9  -584.87838    765.544        0.0273          -0.1      12

VASP's OSZICAR for S10, on the final 3×3×2 k-mesh:
       N       E                     dE             d eps       ncg     rms          rms(c)
DAV:   1    -0.585028081595E+03   -0.58503E+03   -0.98417E+00  7965   0.342E+01    0.678E+00
DAV:   2    -0.584869119051E+03    0.15896E+00   -0.15623E+00  8250   0.258E+01    0.423E+00
DAV:   3    -0.584881036484E+03   -0.11917E-01   -0.20240E-01  9570   0.402E+00    0.172E+00
DAV:   4    -0.584879290995E+03    0.17455E-02   -0.29925E-02  9120   0.309E+00    0.211E-01
DAV:   5    -0.584879523555E+03   -0.23256E-03   -0.61283E-03  9225   0.105E+00    0.146E-01
DAV:   6    -0.584879619460E+03   -0.95905E-04   -0.11279E-03  9795   0.255E-01    0.701E-02
DAV:   7    -0.584879638075E+03   -0.18615E-04   -0.17000E-04  7470   0.193E-01    0.373E-02
DAV:   8    -0.584879631623E+03    0.64522E-05   -0.22221E-05  4620   0.125E-01
   1 F= -.58487963E+03 E0= -.58487963E+03  d E =-.134536E-46

S36, as DFT relaxed it:
P1; a 8.522, b 8.588, c 11.855, α 94.1, β 98.7, γ 116.5
Cs 0.788 0.410 0.387
Cs 0.477 0.885 0.572
K 0.200 0.148 0.490
Zn 0.533 0.691 0.197
Zn 0.583 0.837 0.943
Zn 0.208 0.730 0.051
Zn 0.716 0.526 0.018
Zn 0.284 0.480 0.913
Zn 0.745 0.222 0.856
H 0.556 0.309 0.699
H 0.160 0.168 0.810
H 0.821 0.057 0.152
H 0.329 0.009 0.184
H 0.780 0.953 0.807
H 0.957 0.707 0.894
H 0.801 0.664 0.213
H 0.442 0.246 0.799
H 0.569 0.572 0.833
H 0.246 0.739 0.828
H 0.847 0.332 0.061
H 0.537 0.957 0.118
Au 0.962 0.913 0.063
Au 0.312 0.127 0.991
Au 0.114 0.329 0.119
N 0.604 0.554 0.603
N 0.352 0.504 0.370
N 0.988 0.361 0.717
N 0.037 0.870 0.718
N 0.754 0.989 0.376
N 0.155 0.820 0.311
O 0.953 0.103 0.170
O 0.277 0.253 0.858
O 0.687 0.978 0.831
O 0.358 0.986 0.109
O 0.683 0.578 0.171
O 0.963 0.696 0.977
O 0.969 0.969 0.742
O 0.838 0.294 0.656
O 0.265 0.977 0.311
O 0.772 0.860 0.334
O 0.565 0.392 0.582
O 0.389 0.391 0.329
O 0.874 0.103 0.454
O 0.105 0.775 0.402
O 0.679 0.655 0.537
O 0.268 0.481 0.450
O 0.129 0.425 0.683
O 0.158 0.919 0.662
O 0.998 0.363 0.830
O 0.399 0.650 0.331
O 0.615 0.001 0.340
O 0.985 0.723 0.753
O 0.562 0.608 0.688
O 0.092 0.708 0.220
O 0.310 0.726 0.898
O 0.740 0.314 0.007
O 0.562 0.592 0.914
O 0.542 0.244 0.766
O 0.610 0.896 0.106
O 0.291 0.555 0.078
Cs has 8 or 12 O at 3.06–3.66 Å; K has 7 O at 2.59–3.02 Å; Zn has 4 or 5 O at 1.91–2.34 Å; H has 1 O at 0.97–1.00 Å; Au has 2 O at 2.01–2.07 Å; N has 3 O at 1.22–1.33 Å.

The relaxation of S36 on the coarser k-mesh, printed by the script:
step   energy/eV  volume/Å³  force/(eV/Å)  pressure/GPa  cycles
   1  -584.77988    773.733        0.3265         0.244       9
   2   -584.8034    758.357        0.3174          0.73      13
   3  -584.83246    756.156        0.5858        -0.166      11
   4  -584.81823    757.344        0.3226        -0.568      12
   5  -584.84382    758.262        0.3155        -0.078      12
   6  -584.84743    758.896        0.1522        -0.126      12
   7  -584.86092    756.435        0.0931        -0.116      10
   8  -584.85452     754.88        0.2248        -0.109      10
   9  -584.86414    755.839        0.0564        -0.087      12
  10   -584.8627    755.962        0.1162        -0.148      12
  11  -584.86564    755.694        0.0746        -0.114      13
  12  -584.86476    755.729        0.0737        -0.162      12
  13  -584.86732    755.848         0.047        -0.042      10
  14  -584.86533    759.392        0.0752        -0.257      11
  15  -584.86789    757.565         0.037        -0.202      12

VASP's OSZICAR for S36, on the final 3×3×2 k-mesh:
       N       E                     dE             d eps       ncg     rms          rms(c)
DAV:   1    -0.585033545870E+03   -0.58503E+03   -0.99573E+00  7980   0.347E+01    0.648E+00
DAV:   2    -0.584859793386E+03    0.17375E+00   -0.16434E+00  8100   0.266E+01    0.416E+00
DAV:   3    -0.584871223942E+03   -0.11431E-01   -0.18912E-01  9600   0.338E+00    0.197E+00
DAV:   4    -0.584870197729E+03    0.10262E-02   -0.25240E-02  9345   0.195E+00    0.188E-01
DAV:   5    -0.584870358609E+03   -0.16088E-03   -0.53633E-03  9210   0.805E-01    0.108E-01
DAV:   6    -0.584870415830E+03   -0.57222E-04   -0.92749E-04  9660   0.349E-01    0.477E-02
DAV:   7    -0.584870427928E+03   -0.12098E-04   -0.16032E-04  7260   0.168E-01
   1 F= -.58487043E+03 E0= -.58487043E+03  d E =-.633323E-31

S37, as DFT relaxed it:
P1; a 8.469, b 8.908, c 11.493, α 101.4, β 95.1, γ 118.2
Cs 0.829 0.408 0.351
Cs 0.459 0.797 0.598
K 0.218 0.123 0.516
Zn 0.491 0.594 0.170
Zn 0.600 0.932 0.014
Zn 0.233 0.689 0.065
Zn 0.792 0.599 0.034
Zn 0.343 0.490 0.880
Zn 0.757 0.227 0.850
H 0.602 0.267 0.656
H 0.177 0.155 0.788
H 0.870 0.068 0.206
H 0.448 0.093 0.141
H 0.787 0.967 0.854
H 0.025 0.724 0.910
H 0.812 0.758 0.244
H 0.471 0.223 0.751
H 0.660 0.647 0.857
H 0.273 0.738 0.851
H 0.740 0.315 0.058
H 0.553 0.907 0.230
Au 0.085 0.003 0.049
Au 0.399 0.182 0.956
Au 0.059 0.282 0.088
N 0.622 0.504 0.587
N 0.364 0.443 0.347
N 0.028 0.372 0.699
N 0.046 0.838 0.728
N 0.802 0.000 0.420
N 0.192 0.807 0.301
O 0.840 0.110 0.139
O 0.306 0.248 0.816
O 0.692 0.996 0.868
O 0.522 0.122 0.081
O 0.737 0.636 0.194
O 0.040 0.743 0.000
O 0.976 0.928 0.769
O 0.901 0.333 0.619
O 0.280 0.951 0.278
O 0.852 0.994 0.523
O 0.593 0.349 0.542
O 0.410 0.349 0.282
O 0.898 0.997 0.340
O 0.165 0.797 0.404
O 0.700 0.620 0.535
O 0.278 0.400 0.427
O 0.191 0.438 0.687
O 0.146 0.880 0.654
O 0.003 0.348 0.806
O 0.404 0.594 0.329
O 0.661 0.009 0.392
O 0.017 0.702 0.764
O 0.567 0.535 0.682
O 0.122 0.662 0.216
O 0.343 0.723 0.914
O 0.816 0.387 0.010
O 0.622 0.635 0.934
O 0.568 0.204 0.721
O 0.503 0.820 0.150
O 0.269 0.473 0.043
Cs has 10 or 11 O at 3.06–3.47 Å; K has 8 O at 2.70–3.20 Å; Zn has 4 or 5 O at 1.92–2.30 Å; H has 1 O at 0.97–1.00 Å; Au has 1 or 2 O at 2.00–2.11 Å; N has 3 O at 1.21–1.30 Å; Au–Au contacts of 2.55 Å.

The relaxation of S37 on the coarser k-mesh, printed by the script:
step   energy/eV  volume/Å³  force/(eV/Å)  pressure/GPa  cycles
   1  -584.92122    745.698        0.3689          0.28       8
   2   -584.9311    730.874        0.3361          0.76      12
   3  -584.95694    732.808        0.5968        -0.115      13
   4   -584.9737    734.565        0.1451         -0.33      12
   5  -584.97154    735.416        0.1154        -0.262      13
   6  -584.97975    732.551        0.1054         -0.02      10
   7   -584.9818    731.934        0.0986        -0.015      13
   8  -584.98298    731.941          0.07        -0.167      13
   9  -584.98368      733.3        0.0695        -0.214      12
  10  -584.98572    732.181        0.0817        -0.091      12
  11  -584.98587    732.052        0.0835        -0.086      12
  12  -584.98708     731.97        0.0287        -0.158      12

VASP's OSZICAR for S37, on the final 3×3×2 k-mesh:
       N       E                     dE             d eps       ncg     rms          rms(c)
DAV:   1    -0.585096226718E+03   -0.58510E+03   -0.89538E+00  7710   0.300E+01    0.771E+00
DAV:   2    -0.584988781685E+03    0.10745E+00   -0.12193E+00  8595   0.214E+01    0.443E+00
DAV:   3    -0.584995212308E+03   -0.64306E-02   -0.19954E-01  9495   0.399E+00    0.149E+00
DAV:   4    -0.584993146894E+03    0.20654E-02   -0.34030E-02  9300   0.279E+00    0.276E-01
DAV:   5    -0.584993166528E+03   -0.19633E-04   -0.57360E-03  9375   0.883E-01    0.121E-01
DAV:   6    -0.584993184887E+03   -0.18359E-04   -0.10383E-03  9615   0.306E-01    0.598E-02
DAV:   7    -0.584993191378E+03   -0.64919E-05   -0.17576E-04  7365   0.203E-01
   1 F= -.58499319E+03 E0= -.58499319E+03  d E =-.360617E-94

S38, as DFT relaxed it:
P1; a 8.206, b 8.909, c 11.620, α 97.8, β 96.4, γ 113.7
Cs 0.204 0.132 0.491
Cs 0.512 0.870 0.596
K 0.766 0.430 0.365
Zn 0.505 0.665 0.204
Zn 0.578 0.827 0.963
Zn 0.229 0.699 0.057
Zn 0.778 0.576 0.050
Zn 0.324 0.462 0.903
Zn 0.755 0.210 0.878
H 0.604 0.303 0.704
H 0.200 0.147 0.839
H 0.906 0.122 0.220
H 0.440 0.122 0.231
H 0.797 0.953 0.842
H 0.998 0.725 0.907
H 0.817 0.718 0.258
H 0.468 0.230 0.796
H 0.633 0.595 0.852
H 0.239 0.691 0.823
H 0.779 0.310 0.085
H 0.524 0.965 0.149
Au 0.972 0.929 0.068
Au 0.403 0.178 0.031
Au 0.118 0.311 0.108
N 0.659 0.553 0.614
N 0.365 0.513 0.386
N 0.021 0.299 0.723
N 0.063 0.860 0.738
N 0.757 0.071 0.384
N 0.137 0.769 0.288
O 0.903 0.110 0.134
O 0.320 0.235 0.876
O 0.698 0.977 0.865
O 0.527 0.147 0.178
O 0.719 0.627 0.203
O 0.011 0.728 0.993
O 0.012 0.718 0.765
O 0.894 0.205 0.646
O 0.262 0.904 0.284
O 0.752 0.927 0.375
O 0.654 0.408 0.595
O 0.411 0.409 0.335
O 0.891 0.186 0.358
O 0.057 0.750 0.373
O 0.720 0.648 0.545
O 0.290 0.493 0.473
O 0.180 0.371 0.706
O 0.998 0.959 0.778
O 0.999 0.330 0.831
O 0.396 0.650 0.348
O 0.636 0.103 0.420
O 0.179 0.904 0.675
O 0.600 0.598 0.701
O 0.086 0.646 0.201
O 0.312 0.684 0.892
O 0.793 0.366 0.019
O 0.604 0.605 0.932
O 0.570 0.223 0.758
O 0.501 0.846 0.116
O 0.307 0.515 0.072
Cs has 10 O at 3.05–3.49 Å; K has 8 O at 2.74–2.93 Å; Zn has 4 or 5 O at 1.90–2.33 Å; H has 1 O at 0.97–1.01 Å; Au has 2 O at 2.00–2.05 Å; N has 3 O at 1.22–1.30 Å.

The relaxation of S38 on the coarser k-mesh, printed by the script:
step   energy/eV  volume/Å³  force/(eV/Å)  pressure/GPa  cycles
   1  -584.75046    773.266        0.2943         0.239      11
   2  -584.76062      757.9        0.2979         0.727      13
   3   -584.7874    756.839        0.2936         0.028      12
   4  -584.80254    761.982         0.134        -0.411      13
   5  -584.79959    762.239        0.1353        -0.235      13
   6  -584.81198    758.017        0.1188         0.136      11
   7  -584.81651    758.735        0.0775        -0.028      11
   8  -584.81712    760.578        0.0963        -0.268      12
   9  -584.82001    759.573        0.0472        -0.178      13
  10  -584.82074    757.689          0.04         -0.02      11

VASP's OSZICAR for S38, on the final 3×3×2 k-mesh:
       N       E                     dE             d eps       ncg     rms          rms(c)
DAV:   1    -0.584984120408E+03   -0.58498E+03   -0.99481E+00  8130   0.280E+01    0.611E+00
DAV:   2    -0.584816979300E+03    0.16714E+00   -0.14040E+00  8220   0.228E+01    0.490E+00
DAV:   3    -0.584824435747E+03   -0.74564E-02   -0.18036E-01  9660   0.395E+00    0.244E+00
DAV:   4    -0.584823872096E+03    0.56365E-03   -0.27753E-02  9690   0.127E+00    0.231E-01
DAV:   5    -0.584823973676E+03   -0.10158E-03   -0.49351E-03  9165   0.572E-01    0.125E-01
DAV:   6    -0.584823977489E+03   -0.38128E-05   -0.84416E-04  9375   0.415E-01    0.724E-02
DAV:   7    -0.584823929826E+03    0.47663E-04   -0.16325E-04  7005   0.224E-01    0.274E-02
DAV:   8    -0.584823909337E+03    0.20489E-04   -0.29514E-05  4620   0.116E-01    0.780E-03
DAV:   9    -0.584823904948E+03    0.43884E-05   -0.37960E-05  4800   0.426E-02
   1 F= -.58482390E+03 E0= -.58482390E+03  d E =-.141098E-20

S83, as DFT relaxed it:
P1; a 8.358, b 8.577, c 11.800, α 99.4, β 94.8, γ 116.6
Cs 0.154 0.114 0.544
Cs 0.812 0.428 0.364
K 0.424 0.774 0.596
Zn 0.481 0.602 0.176
Zn 0.621 0.864 0.969
Zn 0.272 0.784 0.075
Zn 0.751 0.544 0.024
Zn 0.309 0.489 0.890
Zn 0.725 0.189 0.825
H 0.554 0.247 0.656
H 0.169 0.153 0.807
H 0.911 0.100 0.250
H 0.349 0.092 0.186
H 0.774 0.924 0.799
H 0.991 0.720 0.922
H 0.798 0.730 0.215
H 0.443 0.205 0.761
H 0.621 0.596 0.844
H 0.291 0.771 0.848
H 0.157 0.407 0.069
H 0.596 0.936 0.188
Au 0.990 0.956 0.086
Au 0.336 0.156 0.986
Au 0.839 0.232 0.083
N 0.595 0.505 0.594
N 0.358 0.476 0.353
N 0.021 0.385 0.709
N 0.023 0.817 0.742
N 0.719 0.990 0.405
N 0.191 0.827 0.318
O 0.981 0.163 0.193
O 0.292 0.247 0.843
O 0.678 0.947 0.826
O 0.392 0.056 0.118
O 0.715 0.604 0.182
O 0.004 0.730 0.007
O 0.929 0.677 0.775
O 0.900 0.341 0.628
O 0.233 0.983 0.313
O 0.722 0.976 0.507
O 0.581 0.352 0.552
O 0.379 0.366 0.282
O 0.837 0.971 0.349
O 0.168 0.777 0.411
O 0.676 0.631 0.547
O 0.277 0.438 0.436
O 0.187 0.472 0.705
O 0.973 0.936 0.745
O 0.986 0.340 0.808
O 0.424 0.637 0.339
O 0.606 0.024 0.353
O 0.168 0.842 0.708
O 0.522 0.523 0.680
O 0.165 0.711 0.226
O 0.338 0.741 0.914
O 0.715 0.309 0.972
O 0.596 0.610 0.923
O 0.523 0.172 0.716
O 0.547 0.833 0.123
O 0.264 0.508 0.057
Cs has 9 or 13 O at 3.00–3.62 Å; K has 10 O at 2.73–3.17 Å; Zn has 4 to 6 O at 1.88–2.31 Å; H has 1 O at 0.97–1.00 Å; Au has 2 O at 1.98–2.06 Å; N has 3 O at 1.22–1.30 Å.

The relaxation of S83 on the coarser k-mesh, printed by the script:
step   energy/eV  volume/Å³  force/(eV/Å)  pressure/GPa  cycles
   1  -584.71617    752.772        0.3281         0.269       8
   2  -584.74296    737.809        0.3336         0.693      13
   3  -584.76623    730.105        0.3714        -0.004      13
   4  -584.79588    735.032        0.1399        -0.313      13
   5  -584.78358    737.486        0.1822        -0.155      13
   6  -584.80579    735.903        0.1283        -0.012      13
   7  -584.80127    735.187        0.2675        -0.083      12
   8  -584.81015    734.696        0.0674        -0.144      12
   9  -584.80781    733.295        0.1363         -0.14      12
  10  -584.81231    734.277        0.0334        -0.114      13

VASP's OSZICAR for S83, on the final 3×3×2 k-mesh:
       N       E                     dE             d eps       ncg     rms          rms(c)
DAV:   1    -0.584960590958E+03   -0.58496E+03   -0.98702E+00  7905   0.327E+01    0.635E+00
DAV:   2    -0.584802261925E+03    0.15833E+00   -0.15193E+00  8325   0.257E+01    0.408E+00
DAV:   3    -0.584814870953E+03   -0.12609E-01   -0.21415E-01  9345   0.494E+00    0.180E+00
DAV:   4    -0.584812959779E+03    0.19112E-02   -0.36329E-02  8610   0.459E+00    0.259E-01
DAV:   5    -0.584813101124E+03   -0.14134E-03   -0.82990E-03  9030   0.159E+00    0.133E-01
DAV:   6    -0.584813274265E+03   -0.17314E-03   -0.16514E-03  9420   0.293E-01    0.696E-02
DAV:   7    -0.584813313742E+03   -0.39477E-04   -0.25704E-04  7065   0.304E-01    0.348E-02
DAV:   8    -0.584813311579E+03    0.21635E-05   -0.57299E-05  5295   0.141E-01
   1 F= -.58481331E+03 E0= -.58481331E+03  d E =-.354416E-39

S93, as DFT relaxed it:
P1; a 8.155, b 8.330, c 12.104, α 75.2, β 89.3, γ 66.2
Cs 0.640 0.546 0.392
Cs 0.395 0.118 0.553
K 0.963 0.852 0.511
Zn 0.133 0.426 0.183
Zn 0.339 0.069 0.025
Zn 0.457 0.360 0.054
Zn 0.803 0.418 0.041
Zn 0.116 0.553 0.886
Zn 0.533 0.769 0.858
H 0.740 0.685 0.704
H 0.245 0.858 0.182
H 0.637 0.930 0.143
H 0.290 0.112 0.804
H 0.701 0.261 0.917
H 0.933 0.290 0.244
H 0.786 0.815 0.763
H 0.945 0.383 0.858
H 0.408 0.289 0.863
H 0.516 0.670 0.063
H 0.205 0.678 0.054
H 0.380 0.111 0.221
Au 0.966 0.048 0.055
Au 0.771 0.851 0.969
Au 0.105 0.930 0.847
N 0.978 0.407 0.627
N 0.146 0.539 0.379
N 0.325 0.662 0.703
N 0.661 0.232 0.718
N 0.228 0.972 0.355
N 0.659 0.164 0.287
O 0.233 0.886 0.098
O 0.931 0.817 0.841
O 0.319 0.999 0.865
O 0.593 0.886 0.088
O 0.908 0.405 0.187
O 0.706 0.241 0.001
O 0.747 0.281 0.777
O 0.347 0.750 0.609
O 0.698 0.022 0.259
O 0.111 0.102 0.384
O 0.851 0.565 0.609
O 0.988 0.635 0.339
O 0.185 0.861 0.324
O 0.686 0.161 0.389
O 0.998 0.322 0.553
O 0.209 0.537 0.472
O 0.192 0.621 0.712
O 0.705 0.210 0.623
O 0.433 0.611 0.792
O 0.253 0.435 0.322
O 0.390 0.952 0.357
O 0.527 0.203 0.757
O 0.082 0.339 0.718
O 0.591 0.320 0.213
O 0.336 0.309 0.928
O 0.546 0.599 0.008
O 0.933 0.455 0.911
O 0.682 0.796 0.730
O 0.320 0.202 0.150
O 0.204 0.563 0.049
Cs has 10 or 11 O at 2.99–3.65 Å; K has 8 O at 2.71–3.06 Å; Zn has 4 to 6 O at 1.91–2.32 Å; H has 1 O at 0.97–1.02 Å; Au has 2 O at 2.01–2.07 Å; N has 3 O at 1.23–1.30 Å.

The relaxation of S93 on the coarser k-mesh, printed by the script:
step   energy/eV  volume/Å³  force/(eV/Å)  pressure/GPa  cycles
   1  -584.78769    745.974        0.3157         0.256      10
   2   -584.8099    731.152        0.3174         0.764      11
   3  -584.82135    726.966        0.4517        -0.113      12
   4  -584.82925    730.584        0.2691        -0.722      13
   5  -584.86108    728.659        0.1898        -0.429      12
   6  -584.86259    725.682        0.4242         0.166      11
   7  -584.87589    725.265        0.1792         0.053      12
   8  -584.87147    725.287        0.2285        -0.427      11
   9  -584.88962     725.45        0.0815        -0.194      12
  10   -584.8852    724.761        0.3413        -0.264      11
  11  -584.89287    724.345          0.13        -0.129      12
  12  -584.88867    722.612        0.3673        -0.136      12
  13  -584.89476    724.286        0.1515        -0.172      12
  14  -584.89487    723.577        0.1491        -0.134      12
  15  -584.89607    723.531        0.1097        -0.132      12
  16  -584.89614    723.637        0.1328        -0.139      10
  17  -584.89727    723.507        0.0359        -0.155      11

VASP's OSZICAR for S93, on the final 3×3×2 k-mesh:
       N       E                     dE             d eps       ncg     rms          rms(c)
DAV:   1    -0.584989930624E+03   -0.58499E+03   -0.88759E+00  7815   0.306E+01    0.800E+00
DAV:   2    -0.584900399524E+03    0.89531E-01   -0.11095E+00  8595   0.203E+01    0.455E+00
DAV:   3    -0.584905022357E+03   -0.46228E-02   -0.19430E-01  9450   0.366E+00    0.120E+00
DAV:   4    -0.584902257900E+03    0.27645E-02   -0.37769E-02  9465   0.335E+00    0.334E-01
DAV:   5    -0.584902460834E+03   -0.20293E-03   -0.65269E-03  9255   0.747E-01    0.166E-01
DAV:   6    -0.584902452208E+03    0.86254E-05   -0.90230E-04  9600   0.294E-01    0.791E-02
DAV:   7    -0.584902478440E+03   -0.26232E-04   -0.19269E-04  7530   0.249E-01    0.244E-02
DAV:   8    -0.584902479014E+03   -0.57383E-06   -0.29738E-05  4665   0.116E-01
   1 F= -.58490248E+03 E0= -.58490248E+03  d E =-.812926E-18
